# A search under pressure: ErCrInO5

DFT here is VASP in r²SCAN+rVV10.

S800 at 12 GPa, as DFT relaxed it:
P21/m; a 5.176, b 11.941, c 5.413, α 90.0, β 90.0, γ 90.0
Er 2e 0.012 0.750 0.754
Er 2e 0.470 0.750 0.240
Cr 4f 0.495 0.906 0.683
In 4f 0.985 0.921 0.210
O 4f 0.818 0.573 0.824
O 4f 0.209 0.640 0.490
O 4f 0.309 0.868 0.953
O 2e 0.388 0.250 0.366
O 2e 0.118 0.250 0.850
O 4f 0.619 0.940 0.347
Er has 8 O at 2.17–2.46 Å; Cr has 6 O at 1.81–1.98 Å; In has 6 O at 2.04–2.27 Å.

VASP's OSZICAR for S800 at 12 GPa, and the stress from its OUTCAR, to which the script adds a correction for the finite basis (the Pulay stress):
       N       E                     dE             d eps       ncg     rms          rms(c)
DAV:   1     0.882308086886E+04    0.88231E+04   -0.73517E+04 24504   0.598E+03
DAV:   2     0.364118395677E+04   -0.51819E+04   -0.45681E+04 19693   0.200E+03
DAV:   3     0.917095576755E+03   -0.27241E+04   -0.25566E+04 24064   0.106E+03
DAV:   4    -0.886260866719E+02   -0.10057E+04   -0.92018E+03 28578   0.750E+02
DAV:   5    -0.438347190809E+03   -0.34972E+03   -0.32388E+03 27768   0.569E+02
DAV:   6    -0.566919121809E+03   -0.12857E+03   -0.12157E+03 29272   0.364E+02    0.127E+02
DAV:   7    -0.477538385013E+03    0.89381E+02   -0.47832E+02 27488   0.269E+02    0.715E+01
DAV:   8    -0.481531309903E+03   -0.39929E+01   -0.18433E+02 29710   0.151E+02    0.428E+01
DAV:   9    -0.484921170243E+03   -0.33899E+01   -0.61118E+01 29616   0.912E+01    0.324E+01
DAV:  10    -0.487629762646E+03   -0.27086E+01   -0.34308E+01 29396   0.609E+01    0.148E+01
DAV:  11    -0.488550233251E+03   -0.92047E+00   -0.13890E+01 29696   0.474E+01    0.111E+01
DAV:  12    -0.488953134443E+03   -0.40290E+00   -0.52355E+00 29744   0.179E+01    0.903E+00
DAV:  13    -0.489108572682E+03   -0.15544E+00   -0.21118E+00 29048   0.126E+01    0.843E+00
DAV:  14    -0.489139598640E+03   -0.31026E-01   -0.95731E-01 29743   0.937E+00    0.680E+00
DAV:  15    -0.489115142298E+03    0.24456E-01   -0.74303E-01 28336   0.154E+01    0.324E+00
DAV:  16    -0.489117530353E+03   -0.23881E-02   -0.43505E-01 29529   0.808E+00    0.179E+00
DAV:  17    -0.489131585032E+03   -0.14055E-01   -0.14960E-01 29456   0.329E+00    0.167E+00
DAV:  18    -0.489137195231E+03   -0.56102E-02   -0.57493E-02 29734   0.161E+00    0.169E+00
DAV:  19    -0.489140203806E+03   -0.30086E-02   -0.27597E-02 28976   0.118E+00    0.172E+00
DAV:  20    -0.489138877216E+03    0.13266E-02   -0.14421E-02 27724   0.239E+00    0.144E+00
DAV:  21    -0.489138514084E+03    0.36313E-03   -0.13178E-02 29359   0.241E+00    0.884E-01
DAV:  22    -0.489138511772E+03    0.23118E-05   -0.47580E-03 29600   0.663E-01    0.650E-01
DAV:  23    -0.489138056433E+03    0.45534E-03   -0.17691E-03 28670   0.423E-01    0.518E-01
DAV:  24    -0.489138020296E+03    0.36137E-04   -0.78739E-04 25088   0.343E-01    0.452E-01
DAV:  25    -0.489137420547E+03    0.59975E-03   -0.81797E-04 23704   0.401E-01    0.324E-01
DAV:  26    -0.489137307442E+03    0.11310E-03   -0.73685E-04 25695   0.179E-01    0.278E-01
DAV:  27    -0.489137302870E+03    0.45725E-05   -0.12153E-04 17680   0.121E-01    0.263E-01
DAV:  28    -0.489137301840E+03    0.10301E-05   -0.47066E-05 14158   0.611E-02
   1 F= -.48913730E+03 E0= -.48913730E+03  d E =-.478251E-24  mag=     7.9999
  in kB     114.19255   113.53184   114.12547     0.00000     0.00000     0.10670
  external pressure =      113.95 kB  Pullay stress =        0.00 kB

S871 at 12 GPa, as DFT relaxed it:
P1; a 5.172, b 5.415, c 11.972, α 90.7, β 90.4, γ 90.0
Er 0.525 0.752 0.897
Er 0.015 0.756 0.398
Er 0.985 0.243 0.898
Er 0.475 0.251 0.394
Cr 0.503 0.316 0.053
Cr 0.493 0.699 0.554
Cr 0.496 0.689 0.241
Cr 0.997 0.799 0.738
In 0.991 0.209 0.565
In 0.013 0.790 0.067
In 0.494 0.294 0.729
In 0.986 0.210 0.225
O 0.621 0.350 0.207
O 0.135 0.138 0.720
O 0.819 0.823 0.219
O 0.326 0.683 0.704
O 0.824 0.817 0.589
O 0.379 0.652 0.087
O 0.631 0.361 0.572
O 0.180 0.173 0.074
O 0.210 0.495 0.285
O 0.819 0.533 0.780
O 0.309 0.956 0.278
O 0.719 0.007 0.788
O 0.788 0.509 0.006
O 0.215 0.495 0.506
O 0.689 0.045 0.016
O 0.316 0.967 0.512
O 0.613 0.649 0.397
O 0.387 0.360 0.899
O 0.885 0.149 0.396
O 0.118 0.844 0.894
Er has 8 O at 2.15–2.55 Å; Cr has 6 O at 1.79–2.00 Å; In has 6 O at 2.04–2.31 Å.

VASP's OSZICAR for S871 at 12 GPa, and the stress from its OUTCAR, to which the script adds a correction for the finite basis (the Pulay stress):
       N       E                     dE             d eps       ncg     rms          rms(c)
DAV:   1     0.884148294879E+04    0.88415E+04   -0.73277E+04 24432   0.602E+03
DAV:   2     0.363607045132E+04   -0.52054E+04   -0.45949E+04 19603   0.199E+03
DAV:   3     0.918516694231E+03   -0.27176E+04   -0.25496E+04 23928   0.106E+03
DAV:   4    -0.893122188205E+02   -0.10078E+04   -0.92086E+03 28612   0.752E+02
DAV:   5    -0.438035697582E+03   -0.34872E+03   -0.32228E+03 27672   0.568E+02
DAV:   6    -0.567380712313E+03   -0.12935E+03   -0.12256E+03 29274   0.365E+02    0.127E+02
DAV:   7    -0.477484350652E+03    0.89896E+02   -0.47614E+02 27520   0.269E+02    0.722E+01
DAV:   8    -0.481569885694E+03   -0.40855E+01   -0.18512E+02 29660   0.152E+02    0.432E+01
DAV:   9    -0.485019608301E+03   -0.34497E+01   -0.61421E+01 29616   0.924E+01    0.330E+01
DAV:  10    -0.487555826893E+03   -0.25362E+01   -0.33092E+01 29608   0.627E+01    0.161E+01
DAV:  11    -0.488620381233E+03   -0.10646E+01   -0.13607E+01 29728   0.431E+01    0.119E+01
DAV:  12    -0.488928220344E+03   -0.30784E+00   -0.49698E+00 29744   0.207E+01    0.923E+00
DAV:  13    -0.488959453770E+03   -0.31233E-01   -0.22431E+00 29512   0.133E+01    0.762E+00
DAV:  14    -0.488988774407E+03   -0.29321E-01   -0.11208E+00 29688   0.852E+00    0.489E+00
DAV:  15    -0.489015966699E+03   -0.27192E-01   -0.69927E-01 29742   0.855E+00    0.813E-01
DAV:  16    -0.489039429676E+03   -0.23463E-01   -0.29034E-01 29742   0.613E+00    0.105E+00
DAV:  17    -0.489049443529E+03   -0.10014E-01   -0.11456E-01 29744   0.255E+00    0.729E-01
DAV:  18    -0.489052297941E+03   -0.28544E-02   -0.50758E-02 29211   0.180E+00    0.628E-01
DAV:  19    -0.489054521077E+03   -0.22231E-02   -0.27401E-02 29727   0.133E+00    0.386E-01
DAV:  20    -0.489055569226E+03   -0.10481E-02   -0.12359E-02 29214   0.104E+00    0.226E-01
DAV:  21    -0.489056117698E+03   -0.54847E-03   -0.55384E-03 27311   0.475E-01    0.158E-01
DAV:  22    -0.489056355958E+03   -0.23826E-03   -0.26726E-03 24711   0.350E-01    0.123E-01
DAV:  23    -0.489056438993E+03   -0.83036E-04   -0.15312E-03 21544   0.354E-01    0.720E-02
DAV:  24    -0.489056518388E+03   -0.79394E-04   -0.82094E-04 24302   0.196E-01    0.660E-02
DAV:  25    -0.489056537464E+03   -0.19077E-04   -0.32546E-04 16416   0.170E-01    0.358E-02
DAV:  26    -0.489056549172E+03   -0.11708E-04   -0.16665E-04 15944   0.992E-02    0.262E-02
DAV:  27    -0.489056556294E+03   -0.71218E-05   -0.84202E-05 15128   0.809E-02
   1 F= -.48905656E+03 E0= -.48905656E+03  d E =-.200820E-34  mag=     7.9999
  in kB     112.40985   112.33506   112.26420    -0.04574    -0.06222     0.17855
  external pressure =      112.34 kB  Pullay stress =        0.00 kB

S978 at 12 GPa, as DFT relaxed it:
P212121; a 5.182, b 5.394, c 11.986, α 90.0, β 90.0, γ 90.0
Er 4a 0.732 0.260 0.248
Cr 4a 0.254 0.202 0.092
In 4a 0.743 0.288 0.582
O 4a 0.470 0.498 0.358
O 4a 0.076 0.820 0.442
O 4a 0.569 0.972 0.367
O 4a 0.883 0.363 0.426
O 4a 0.135 0.159 0.247
Er has 8 O at 2.16–2.50 Å; Cr has 6 O at 1.79–2.00 Å; In has 6 O at 2.04–2.30 Å.

VASP's OSZICAR for S978 at 12 GPa, and the stress from its OUTCAR, to which the script adds a correction for the finite basis (the Pulay stress):
       N       E                     dE             d eps       ncg     rms          rms(c)
DAV:   1     0.875347829138E+04    0.87535E+04   -0.72864E+04 20468   0.590E+03
DAV:   2     0.353544046062E+04   -0.52180E+04   -0.45807E+04 16392   0.193E+03
DAV:   3     0.877570599425E+03   -0.26579E+04   -0.24837E+04 19632   0.103E+03
DAV:   4    -0.115343100990E+03   -0.99291E+03   -0.90122E+03 23832   0.728E+02
DAV:   5    -0.454638996896E+03   -0.33930E+03   -0.31323E+03 23224   0.550E+02
DAV:   6    -0.575460538128E+03   -0.12082E+03   -0.11420E+03 24408   0.349E+02    0.128E+02
DAV:   7    -0.479349023803E+03    0.96112E+02   -0.43606E+02 22752   0.259E+02    0.726E+01
DAV:   8    -0.482831288019E+03   -0.34823E+01   -0.17219E+02 24720   0.144E+02    0.436E+01
DAV:   9    -0.485511023447E+03   -0.26797E+01   -0.54979E+01 24592   0.903E+01    0.335E+01
DAV:  10    -0.488026785630E+03   -0.25158E+01   -0.31618E+01 24480   0.589E+01    0.149E+01
DAV:  11    -0.488586055048E+03   -0.55927E+00   -0.11997E+01 24696   0.463E+01    0.111E+01
DAV:  12    -0.488844277910E+03   -0.25822E+00   -0.43479E+00 24768   0.162E+01    0.919E+00
DAV:  13    -0.488988143510E+03   -0.14387E+00   -0.15317E+00 23760   0.114E+01    0.903E+00
DAV:  14    -0.489073161972E+03   -0.85018E-01   -0.61528E-01 24768   0.541E+00    0.956E+00
DAV:  15    -0.488950687973E+03    0.12247E+00   -0.13086E+00 23536   0.184E+01    0.117E+01
DAV:  16    -0.489253064841E+03   -0.30238E+00   -0.28292E+00 23240   0.474E+01    0.878E+00
DAV:  17    -0.489257592367E+03   -0.45275E-02   -0.64812E-01 24768   0.747E+00    0.805E+00
DAV:  18    -0.489176192448E+03    0.81400E-01   -0.11143E-01 24584   0.365E+00    0.789E+00
DAV:  19    -0.489093521772E+03    0.82671E-01   -0.55428E-02 23600   0.322E+00    0.698E+00
DAV:  20    -0.488981874126E+03    0.11165E+00   -0.10894E-01 23768   0.560E+00    0.527E+00
DAV:  21    -0.488935805379E+03    0.46069E-01   -0.66157E-02 24240   0.411E+00    0.424E+00
DAV:  22    -0.488933908818E+03    0.18966E-02   -0.14725E-02 24768   0.156E+00    0.408E+00
DAV:  23    -0.488946031546E+03   -0.12123E-01   -0.34577E-03 23928   0.924E-01    0.424E+00
DAV:  24    -0.488946120261E+03   -0.88715E-04   -0.17381E-03 23728   0.850E-01    0.399E+00
DAV:  25    -0.488923682924E+03    0.22437E-01   -0.78697E-03 23000   0.142E+00    0.332E+00
DAV:  26    -0.488907435819E+03    0.16247E-01   -0.11240E-02 23128   0.142E+00    0.266E+00
DAV:  27    -0.488903746813E+03    0.36890E-02   -0.42999E-03 23712   0.630E-01    0.248E+00
DAV:  28    -0.488900312628E+03    0.34342E-02   -0.17789E-03 21512   0.514E-01    0.223E+00
DAV:  29    -0.488896979580E+03    0.33330E-02   -0.19348E-03 22720   0.462E-01    0.202E+00
DAV:  30    -0.488895718425E+03    0.12612E-02   -0.48539E-04 22264   0.272E-01    0.191E+00
DAV:  31    -0.488894117123E+03    0.16013E-02   -0.46060E-04 20680   0.242E-01    0.175E+00
DAV:  32    -0.488887414167E+03    0.67030E-02   -0.65578E-03 22896   0.119E+00    0.111E+00
DAV:  33    -0.488886648579E+03    0.76559E-03   -0.13513E-03 20648   0.452E-01    0.983E-01
DAV:  34    -0.488884158921E+03    0.24897E-02   -0.41396E-03 21744   0.839E-01    0.565E-01
DAV:  35    -0.488883476623E+03    0.68230E-03   -0.21989E-03 24032   0.569E-01    0.322E-01
DAV:  36    -0.488883522559E+03   -0.45935E-04   -0.34247E-04 21288   0.229E-01    0.306E-01
DAV:  37    -0.488883286781E+03    0.23578E-03   -0.33077E-04 16976   0.288E-01    0.184E-01
DAV:  38    -0.488883248193E+03    0.38588E-04   -0.30223E-04 20032   0.137E-01    0.137E-01
DAV:  39    -0.488883203141E+03    0.45052E-04   -0.52533E-05 13360   0.141E-01    0.908E-02
DAV:  40    -0.488883183355E+03    0.19786E-04   -0.10581E-04 15312   0.959E-02    0.470E-02
DAV:  41    -0.488883176896E+03    0.64594E-05   -0.88365E-05 13712   0.996E-02
   1 F= -.48888318E+03 E0= -.48888318E+03  d E =-.421395E-29  mag=     7.9999
  in kB     114.64241   114.53943   113.68930     0.00000     0.00000     0.00000
  external pressure =      114.29 kB  Pullay stress =        0.00 kB

ErCrO3 at 12 GPa, as DFT relaxed it:
Pnma; a 5.439, b 7.350, c 5.079, α 90.0, β 90.0, γ 90.0
Er 4c 0.927 0.250 0.021
Cr 4b 0.000 0.000 0.500
O 8d 0.305 0.944 0.687
O 4c 0.463 0.750 0.113
Er has 8 O at 2.16–2.57 Å; Cr has 6 O at 1.94–1.96 Å.

VASP's OSZICAR for ErCrO3 at 12 GPa, and the stress from its OUTCAR, to which the script adds a correction for the finite basis (the Pulay stress):
       N       E                     dE             d eps       ncg     rms          rms(c)
DAV:   1     0.491377154341E+04    0.49138E+04   -0.62375E+04  9048   0.236E+03
DAV:   2     0.963105862612E+03   -0.39507E+04   -0.37730E+04  9984   0.122E+03
DAV:   3    -0.471552064053E+02   -0.10103E+04   -0.94877E+03 14348   0.801E+02
DAV:   4    -0.329700807166E+03   -0.28255E+03   -0.25207E+03 14969   0.421E+02
DAV:   5    -0.407662699016E+03   -0.77962E+02   -0.74335E+02 15272   0.262E+02
DAV:   6    -0.421011307645E+03   -0.13349E+02   -0.12992E+02 15272   0.111E+02    0.894E+01
DAV:   7    -0.335373933729E+03    0.85637E+02   -0.10448E+02 14664   0.124E+02    0.598E+01
DAV:   8    -0.334018879400E+03    0.13551E+01   -0.61687E+01 15144   0.674E+01    0.459E+01
DAV:   9    -0.335422562830E+03   -0.14037E+01   -0.11120E+01 15064   0.351E+01    0.332E+01
DAV:  10    -0.335638657903E+03   -0.21610E+00   -0.40378E+00 13048   0.387E+01    0.580E+00
DAV:  11    -0.335723445392E+03   -0.84787E-01   -0.11483E+00 14480   0.129E+01    0.383E+00
DAV:  12    -0.335694442512E+03    0.29003E-01   -0.26691E-01 14560   0.475E+00    0.230E+00
DAV:  13    -0.335669436197E+03    0.25006E-01   -0.29579E-01 14552   0.427E+00    0.100E+00
DAV:  14    -0.335671496330E+03   -0.20601E-02   -0.40032E-02 13568   0.276E+00    0.652E-01
DAV:  15    -0.335672537191E+03   -0.10409E-02   -0.99868E-03 15408   0.936E-01    0.441E-01
DAV:  16    -0.335671967510E+03    0.56968E-03   -0.46742E-03 14760   0.592E-01    0.230E-01
DAV:  17    -0.335672204423E+03   -0.23691E-03   -0.11597E-03 14880   0.387E-01    0.865E-02
DAV:  18    -0.335672261247E+03   -0.56824E-04   -0.27320E-04 12640   0.161E-01    0.531E-02
DAV:  19    -0.335672278612E+03   -0.17365E-04   -0.73967E-05  8400   0.751E-02    0.298E-02
DAV:  20    -0.335672287824E+03   -0.92120E-05   -0.31410E-05  8008   0.583E-02    0.690E-03
DAV:  21    -0.335672288822E+03   -0.99813E-06   -0.12438E-05  7376   0.445E-02
   1 F= -.33567229E+03 E0= -.33567229E+03  d E =-.395933E-16  mag=    12.0000
  in kB     110.64637   110.70083   110.89203     0.00000     0.00000     0.00000
  external pressure =      110.75 kB  Pullay stress =        0.00 kB

ErCrO4 at 12 GPa, as DFT relaxed it:
I41/a (origin choice 1); a 4.866, b 4.866, c 10.784, α 90.0, β 90.0, γ 90.0
Er 4a 0.000 0.000 0.000
Cr 4b 0.500 0.500 0.000
O 16f 0.758 0.650 0.081
Er has 8 O at 2.25–2.29 Å; Cr has 4 O at 1.69 Å.

VASP's OSZICAR for ErCrO4 at 12 GPa, and the stress from its OUTCAR, to which the script adds a correction for the finite basis (the Pulay stress):
       N       E                     dE             d eps       ncg     rms          rms(c)
DAV:   1     0.231067104931E+04    0.23107E+04   -0.41055E+04 13296   0.219E+03
DAV:   2     0.323885562616E+03   -0.19868E+04   -0.19045E+04 14344   0.114E+03
DAV:   3    -0.133436286415E+03   -0.45732E+03   -0.41809E+03 20024   0.590E+02
DAV:   4    -0.231903711361E+03   -0.98467E+02   -0.91116E+02 20960   0.248E+02
DAV:   5    -0.244974962875E+03   -0.13071E+02   -0.12821E+02 20480   0.954E+01
DAV:   6    -0.246575463517E+03   -0.16005E+01   -0.15632E+01 20624   0.271E+01    0.726E+01
DAV:   7    -0.182011513663E+03    0.64564E+02   -0.43400E+01 19512   0.136E+02    0.462E+01
DAV:   8    -0.182943165068E+03   -0.93165E+00   -0.30960E+01 20984   0.967E+01    0.351E+01
DAV:   9    -0.181085427701E+03    0.18577E+01   -0.47009E+00 20232   0.610E+01    0.328E+01
DAV:  10    -0.183279998206E+03   -0.21946E+01   -0.24529E+00 20880   0.411E+01    0.172E+01
DAV:  11    -0.180891032081E+03    0.23890E+01   -0.22094E+00 18136   0.658E+01    0.274E+00
DAV:  12    -0.180986496226E+03   -0.95464E-01   -0.11400E+00 20960   0.139E+01    0.177E+00
DAV:  13    -0.180973915613E+03    0.12581E-01   -0.61452E-02 20248   0.496E+00    0.953E-01
DAV:  14    -0.180968567267E+03    0.53483E-02   -0.13327E-02 20408   0.294E+00    0.289E-01
DAV:  15    -0.180969146198E+03   -0.57893E-03   -0.25010E-03 19616   0.656E-01    0.142E-01
DAV:  16    -0.180969207246E+03   -0.61048E-04   -0.53320E-04 20776   0.658E-01    0.394E-02
DAV:  17    -0.180969237466E+03   -0.30220E-04   -0.11395E-04 19680   0.162E-01    0.266E-02
DAV:  18    -0.180969245773E+03   -0.83073E-05   -0.12439E-05 12472   0.980E-02    0.122E-02
DAV:  19    -0.180969247278E+03   -0.15047E-05   -0.45373E-06 10208   0.506E-02
   1 F= -.18096925E+03 E0= -.18096920E+03  d E =-.102316E-03  mag=     1.9997
  in kB     111.76820   111.76820   111.39058     0.00101     0.00000     0.00000
  external pressure =      111.64 kB  Pullay stress =        0.00 kB

In2O3 at 12 GPa, as DFT relaxed it:
Pbcn; a 7.789, b 5.406, c 5.500, α 90.0, β 90.0, γ 90.0
In 8d 0.616 0.253 0.030
O 8d 0.150 0.391 0.605
O 4c 0.000 0.045 0.250
In has 6 O at 2.10–2.25 Å.

VASP's OSZICAR for In2O3 at 12 GPa, and the stress from its OUTCAR, to which the script adds a correction for the finite basis (the Pulay stress):
       N       E                     dE             d eps       ncg     rms          rms(c)
DAV:   1     0.498455784907E+04    0.49846E+04   -0.40655E+04  5906   0.860E+03
DAV:   2     0.227617230733E+04   -0.27084E+04   -0.24103E+04  5258   0.218E+03
DAV:   3     0.709609061950E+03   -0.15666E+04   -0.14530E+04  6472   0.992E+02
DAV:   4     0.629744666811E+02   -0.64663E+03   -0.60029E+03  6576   0.899E+02
DAV:   5    -0.225299108690E+03   -0.28827E+03   -0.27116E+03  7388   0.679E+02
DAV:   6    -0.326943580392E+03   -0.10164E+03   -0.97240E+02  7818   0.451E+02    0.650E+01
DAV:   7    -0.295971016189E+03    0.30973E+02   -0.22581E+02  8008   0.210E+02    0.450E+01
DAV:   8    -0.291790314307E+03    0.41807E+01   -0.28478E+01  8192   0.687E+01    0.410E+01
DAV:   9    -0.283679775519E+03    0.81105E+01   -0.56764E+01  8208   0.185E+02    0.211E+01
DAV:  10    -0.284367815796E+03   -0.68804E+00   -0.12785E+01  8208   0.412E+01    0.327E+01
DAV:  11    -0.284393612800E+03   -0.25797E-01   -0.11412E+00  8176   0.121E+01    0.364E+01
DAV:  12    -0.284561661506E+03   -0.16805E+00   -0.43285E-01  7440   0.108E+01    0.267E+01
DAV:  13    -0.284162259423E+03    0.39940E+00   -0.77917E-01  7016   0.310E+01    0.179E+01
DAV:  14    -0.284165109759E+03   -0.28503E-02   -0.24973E-01  8208   0.481E+00    0.155E+01
DAV:  15    -0.284173887650E+03   -0.87779E-02   -0.20705E-02  7520   0.411E+00    0.153E+01
DAV:  16    -0.284163192268E+03    0.10695E-01   -0.18387E-02  8192   0.184E+00    0.116E+01
DAV:  17    -0.284164844849E+03   -0.16526E-02   -0.34134E-03  7816   0.996E-01    0.113E+01
DAV:  18    -0.284164644333E+03    0.20052E-03   -0.83311E-04  7320   0.567E-01    0.115E+01
DAV:  19    -0.284164074592E+03    0.56974E-03   -0.29892E-03  7968   0.833E-01    0.687E+00
DAV:  20    -0.284164028611E+03    0.45981E-04   -0.91693E-04  8176   0.237E-01    0.591E+00
DAV:  21    -0.284163568199E+03    0.46041E-03   -0.17734E-05  4000   0.156E-01    0.568E+00
DAV:  22    -0.284158633843E+03    0.49344E-02   -0.25956E-03  6360   0.226E+00    0.402E+00
DAV:  23    -0.284156454328E+03    0.21795E-02   -0.25919E-03  7624   0.145E+00    0.285E+00
DAV:  24    -0.284155979949E+03    0.47438E-03   -0.63423E-04  8192   0.349E-01    0.244E+00
DAV:  25    -0.284155303428E+03    0.67652E-03   -0.28733E-04  6368   0.368E-01    0.224E+00
DAV:  26    -0.284153608067E+03    0.16954E-02   -0.28045E-03  7592   0.998E-01    0.106E+00
DAV:  27    -0.284153435061E+03    0.17301E-03   -0.99718E-04  7000   0.379E-01    0.438E-01
DAV:  28    -0.284153420388E+03    0.14673E-04   -0.13448E-04  6816   0.138E-01    0.284E-01
DAV:  29    -0.284153413621E+03    0.67675E-05   -0.27322E-05  4224   0.654E-02    0.229E-01
DAV:  30    -0.284153398541E+03    0.15079E-04   -0.16475E-05  3856   0.244E-01    0.115E-01
DAV:  31    -0.284153395630E+03    0.29112E-05   -0.56392E-05  4592   0.112E-01
   1 F= -.28415340E+03 E0= -.28415340E+03  d E =-.178955E-14
  in kB     117.48696   117.52861   117.88885     0.00000     0.00000     0.00000
  external pressure =      117.63 kB  Pullay stress =        0.00 kB
